# A search for the first reaction for F1-4: Cs5NaSb2O8

Its self-consistent runs, the preliminary ones and those for corrections included. Energies and band edges depend on the cutoff and k-points, and different programs and functionals share no zero
| Program | Functional | Cutoff (eV) | Cell | Å³/atom | k-points | Energy (eV) | Pressure (GPa) | Largest force (eV/Å) |
| --- | --- | --- | --- | --- | --- | --- | --- | --- |
| VASP | r2scan+rvv10 (spin) | 500 | Cs12Sb4O16 | 25.550 | 5 | −564.87356 |  | 0.0951 |
| VASP | r2scan+rvv10 | 600 | Cs12Sb4O16 | 24.922 | 3 | −564.91133 | −0.054 | 0.0094 |
| VASP | r2scan+rvv10 | 600 | Cs12Sb4O16 | 24.922 | 12 | −564.92032 | −0.058 | 0.0087 |
| VASP | r2scan+rvv10 (spin) | 500 | Na6Sb2O8 | 12.112 | 14 | −146.60357 |  | 0.0642 |
| VASP | r2scan+rvv10 | 600 | Na6Sb2O8 | 11.930 | 8 | −146.61776 | −0.022 | 0.0168 |
| VASP | r2scan+rvv10 | 600 | Na6Sb2O8 | 11.930 | 40 | −146.62027 | −0.018 | 0.0121 |
| VASP | r2scan+rvv10 (spin) | 500 | Na1Ag12 | 19.049 | 8 | −227.50025 |  | 0.0653 |
| VASP | r2scan+rvv10 | 600 | Na1Ag12 | 18.622 | 9 | −227.47222 | 0.005 | 0.0055 |
| VASP | r2scan+rvv10 (spin) | 500 | Na1Ag12 | 18.622 | 17 | −227.50990 |  | 0.0362 |
| VASP | r2scan+rvv10 | 500 | Na1Ag12 | 18.622 | 17 | −227.50990 |  | 0.0373 |
| VASP | r2scan+rvv10 | 600 | Na1Ag12 | 18.622 | 29 | −227.66083 | −0.033 | 0.0557 |
| VASP | r2scan+rvv10 (spin) | 500 | Ag6O2 | 15.246 | 13 | −125.16731 |  | 0.0691 |
| VASP | r2scan+rvv10 | 600 | Ag6O2 | 14.980 | 14 | −125.28953 | 0.043 | 0.0088 |
| VASP | r2scan+rvv10 (spin) | 500 | Ag6O2 | 14.980 | 37 | −125.18249 |  | 0.0226 |
| VASP | r2scan+rvv10 | 500 | Ag6O2 | 14.980 | 37 | −125.18249 |  | 0.0228 |
| VASP | r2scan+rvv10 | 600 | Ag6O2 | 14.980 | 65 | −125.28563 | 0.065 | 0.0145 |
| VASP | r2scan+rvv10 (spin) | 500 | Cs8Na4Sb12O36 | 15.364 | 4 | −842.33531 |  | 0.0736 |
| VASP | r2scan+rvv10 | 600 | Cs8Na4Sb12O36 | 15.153 | 2 | −842.37793 | 0.029 | 0.0109 |
| VASP | r2scan+rvv10 | 600 | Cs8Na4Sb12O36 | 15.153 | 4 | −842.39446 | 0.076 | 0.0135 |
| VASP | r2scan+rvv10 (spin) | 500 | Na2Sb2O6 | 13.012 | 10 | −110.12953 |  | 0.0407 |
| VASP | r2scan+rvv10 | 600 | Na2Sb2O6 | 12.789 | 5 | −110.14362 | −0.093 | 0.0133 |
| VASP | r2scan+rvv10 | 600 | Na2Sb2O6 | 12.789 | 35 | −110.14468 | −0.091 | 0.0143 |
